# The linear electro-optic effect: CsRbZn3AuH9, polymorph S15

The nominal charges in CsRbZn3AuH9 are Cs +1, Rb +1, Zn +2, Au +1 and H -1.

The modes are from r²SCAN+rVV10, and the response to a field from r²SCAN, in our DFT code.

A field changes the inverse of ε∞ by r times the field, which is the linear electro-optic effect. In a field too fast for the crystal to change its shape, r has two parts. The electrons' is −4d/n⁴ along a principal axis, from the second-harmonic tensor d that was calculated with the piezoelectricity. In pm/V, with the light's pairs xx, yy, zz, yz, xz and xy as rows and the field along x, y and z as columns, it is:

```
 0.041   0.033   0.010
 0.013   0.104   0.034
-0.012   0.003   0.146
-0.002   0.104   0.001
 0.008   0.005  -0.015
 0.010   0.050   0.002
```

The ions' part comes from modes that both carry a dipole p and have a Raman tensor R. A field E moves the mode by p·E/ω², which changes ε∞ by 4πR/V times that. The dipoles and tensors are those calculated for the infrared and Raman spectra. Each mode gives the following to r₃₂, the largest entry of the whole, and to its own largest entry, in pm/V:

| cm⁻¹ | Symmetry | Size of p (e/√amu) | Size of R (Å²/√amu) | To r₃₂ | Its largest |
| --- | --- | --- | --- | --- | --- |
| 16.0 | A | 0.0092 | 0.138 | -0.0665 | 0.0922 |
| 20.8 | A | 0.0287 | 0.522 | 0.0085 | 0.0868 |
| 29.2 | A | 0.1205 | 0.306 | -0.3390 | 0.3459 |
| 33.0 | A | 0.0710 | 0.913 | 0.2867 | 0.2867 |
| 34.3 | A | 0.0095 | 0.710 | -0.0301 | 0.0557 |
| 35.9 | A | 0.0743 | 0.181 | -0.0701 | 0.1036 |
| 36.9 | A | 0.0232 | 0.475 | -0.0820 | 0.0919 |
| 39.5 | A | 0.0385 | 0.961 | 0.0608 | 0.0660 |
| 43.9 | A | 0.1088 | 1.356 | 0.0568 | 0.3866 |
| 44.3 | A | 0.1307 | 1.314 | -0.0482 | 0.2198 |
| 46.8 | A | 0.0749 | 1.708 | -0.0603 | 0.1338 |
| 47.6 | A | 0.0817 | 1.241 | 0.0089 | 0.1201 |
| 49.9 | A | 0.0221 | 5.059 | -0.0040 | 0.1156 |
| 51.3 | A | 0.0796 | 2.505 | -0.0651 | 0.1996 |
| 52.1 | A | 0.0507 | 2.647 | -0.0179 | 0.1056 |
| 55.5 | A | 0.0668 | 1.765 | -0.0067 | 0.0987 |
| 56.7 | A | 0.0263 | 1.918 | -0.0265 | 0.0394 |
| 57.9 | A | 0.0670 | 1.655 | -0.0094 | 0.0772 |
| 60.0 | A | 0.0428 | 2.383 | 0.0526 | 0.1316 |
| 60.3 | A | 0.0907 | 1.117 | -0.0310 | 0.1039 |
| 61.6 | A | 0.1838 | 1.458 | 0.0421 | 0.1415 |
| 63.4 | A | 0.1205 | 0.386 | 0.0228 | 0.0335 |
| 64.5 | A | 0.1192 | 2.513 | 0.0846 | 0.2319 |
| 66.0 | A | 0.0234 | 2.041 | 0.0080 | 0.0338 |
| 67.6 | A | 0.0278 | 1.495 | -0.0016 | 0.0638 |
| 69.9 | A | 0.0747 | 1.158 | -0.0319 | 0.2189 |
| 70.4 | A | 0.0364 | 4.776 | 0.0116 | 0.0920 |
| 71.1 | A | 0.0770 | 0.753 | -0.0212 | 0.2219 |
| 73.9 | A | 0.0394 | 1.399 | -0.0031 | 0.1714 |
| 74.5 | A | 0.0885 | 3.828 | 0.0074 | 0.1707 |
| 75.0 | A | 0.0572 | 3.091 | 0.0161 | 0.0842 |
| 75.4 | A | 0.1232 | 3.936 | -0.0028 | 0.2187 |
| 76.4 | A | 0.1187 | 0.174 | -0.0069 | 0.0193 |
| 78.0 | A | 0.1083 | 3.218 | -0.0015 | 0.1459 |
| 79.3 | A | 0.1522 | 3.523 | -0.0123 | 0.2105 |
| 80.2 | A | 0.0243 | 6.271 | -0.0151 | 0.0635 |
| 84.6 | A | 0.1455 | 4.028 | -0.0027 | 0.2040 |
| 88.2 | A | 0.1734 | 1.270 | -0.0003 | 0.0619 |
| 91.3 | A | 0.1882 | 0.920 | -0.0018 | 0.0557 |
| 91.8 | A | 0.0340 | 1.315 | 0.0148 | 0.0148 |
| 97.2 | A | 0.1836 | 0.300 | -0.0018 | 0.0278 |
| 98.2 | A | 0.1417 | 0.517 | 0.0518 | 0.0518 |
| 101.1 | A | 0.1112 | 0.213 | -0.0209 | 0.0209 |
| 102.0 | A | 0.1465 | 0.568 | 0.0098 | 0.0873 |
| 106.5 | A | 0.1070 | 1.771 | 0.0115 | 0.0657 |
| 118.1 | A | 0.0256 | 1.500 | -0.0036 | 0.0143 |
| 120.0 | A | 0.0266 | 1.295 | 0.0074 | 0.0077 |
| 122.6 | A | 0.2552 | 1.421 | -0.0421 | 0.0664 |
| 125.7 | A | 0.1777 | 1.646 | 0.0592 | 0.0592 |
| 130.3 | A | 0.0827 | 1.722 | 0.0154 | 0.0232 |
| 132.2 | A | 0.1610 | 1.098 | -0.0296 | 0.0296 |
| 132.9 | A | 0.0094 | 7.129 | -0.0029 | 0.0090 |
| 134.6 | A | 0.0967 | 0.951 | -0.0106 | 0.0218 |
| 138.2 | A | 0.3190 | 0.178 | 0.0428 | 0.0428 |
| 139.5 | A | 0.0144 | 0.455 | 0.0002 | 0.0014 |
| 141.9 | A | 0.0578 | 0.780 | 0.0001 | 0.0105 |
| 146.5 | A | 0.0122 | 2.443 | -0.0044 | 0.0091 |
| 147.4 | A | 0.0262 | 3.917 | -0.0135 | 0.0267 |
| 150.5 | A | 0.0505 | 2.401 | 0.0130 | 0.0185 |
| 166.1 | A | 0.0587 | 1.866 | 0.0053 | 0.0277 |
| 174.7 | A | 0.0551 | 10.527 | 0.0321 | 0.0457 |
| 176.9 | A | 0.0078 | 14.808 | -0.0071 | 0.0071 |
| 177.7 | A | 0.0207 | 9.436 | -0.0197 | 0.0197 |
| 182.1 | A | 0.0253 | 10.355 | 0.0132 | 0.0226 |
| 182.8 | A | 0.0487 | 6.289 | -0.0071 | 0.0261 |
| 183.9 | A | 0.0761 | 11.591 | 0.0262 | 0.0732 |
| 184.5 | A | 0.0471 | 16.260 | -0.0311 | 0.0635 |
| 188.7 | A | 0.2718 | 1.240 | 0.0124 | 0.0273 |
| 190.3 | A | 0.0408 | 2.244 | 0.0028 | 0.0069 |
| 192.3 | A | 0.0086 | 3.047 | 0.0001 | 0.0036 |
| 194.6 | A | 0.0094 | 3.027 | -0.0013 | 0.0037 |
| 202.7 | A | 0.1718 | 2.964 | -0.0739 | 0.0739 |
| 205.8 | A | 0.0206 | 10.959 | -0.0223 | 0.0223 |
| 207.1 | A | 0.2316 | 3.202 | 0.0692 | 0.0692 |
| 208.0 | A | 0.0435 | 3.255 | 0.0286 | 0.0286 |
| 208.3 | A | 0.0577 | 8.080 | -0.0423 | 0.0498 |
| 221.8 | A | 0.0593 | 0.809 | 0.0005 | 0.0094 |
| 229.1 | A | 0.0505 | 0.741 | 0.0012 | 0.0079 |
| 256.1 | A | 0.0302 | 3.403 | -0.0026 | 0.0273 |
| 264.5 | A | 0.0880 | 1.481 | 0.0085 | 0.0184 |
| 264.6 | A | 0.1492 | 1.020 | -0.0327 | 0.0327 |
| 278.8 | A | 0.0998 | 0.619 | 0.0063 | 0.0077 |
| 288.5 | A | 0.2187 | 1.649 | -0.0125 | 0.0265 |
| 297.7 | A | 0.2512 | 1.765 | -0.0083 | 0.0188 |
| 301.9 | A | 0.1752 | 0.842 | 0.0043 | 0.0150 |
| 305.9 | A | 0.2871 | 1.800 | 0.0119 | 0.0217 |
| 317.7 | A | 0.1480 | 2.242 | 0.0273 | 0.0362 |
| 320.5 | A | 0.0446 | 3.720 | 0.0033 | 0.0269 |
| 337.5 | A | 0.1469 | 1.261 | -0.0027 | 0.0137 |
| 343.2 | A | 0.1426 | 2.014 | 0.0002 | 0.0160 |
| 348.1 | A | 0.1826 | 3.830 | -0.0128 | 0.0514 |
| 364.0 | A | 0.5262 | 2.496 | 0.0273 | 0.0499 |
| 371.0 | A | 0.3045 | 3.812 | -0.0157 | 0.0218 |
| 387.6 | A | 0.1575 | 3.944 | -0.0119 | 0.0193 |
| 392.5 | A | 0.1836 | 4.141 | 0.0122 | 0.0180 |
| 397.6 | A | 0.0948 | 6.636 | -0.0221 | 0.0221 |
| 403.5 | A | 0.1008 | 4.143 | -0.0042 | 0.0166 |
| 410.2 | A | 0.0750 | 17.609 | -0.0040 | 0.0190 |
| 423.8 | A | 0.1289 | 2.650 | -0.0027 | 0.0282 |
| 439.9 | A | 0.0506 | 37.098 | -0.0076 | 0.0204 |
| 446.1 | A | 0.2042 | 8.595 | -0.0008 | 0.0432 |
| 456.6 | A | 0.1972 | 6.289 | -0.0007 | 0.0161 |
| 460.4 | A | 0.2790 | 5.932 | 0.0142 | 0.0253 |
| 467.8 | A | 0.3326 | 10.061 | -0.0349 | 0.0370 |
| 476.1 | A | 0.4795 | 5.129 | 0.0252 | 0.0334 |
| 483.7 | A | 0.4124 | 1.997 | 0.0238 | 0.0548 |
| 496.8 | A | 0.4684 | 11.932 | 0.0654 | 0.0654 |
| 497.4 | A | 0.1875 | 2.368 | -0.0135 | 0.0166 |
| 504.4 | A | 1.0304 | 8.886 | -0.0839 | 0.0923 |
| 512.8 | A | 0.4408 | 33.070 | -0.0749 | 0.1380 |
| 525.2 | A | 0.8454 | 15.455 | -0.0546 | 0.1205 |
| 536.4 | A | 0.7134 | 22.632 | 0.1680 | 0.1680 |
| 543.7 | A | 0.6165 | 6.340 | 0.0721 | 0.0721 |
| 553.7 | A | 0.9396 | 5.084 | -0.0684 | 0.0684 |
| 557.3 | A | 0.0720 | 14.222 | 0.0002 | 0.0120 |
| 569.7 | A | 0.6591 | 5.791 | 0.0774 | 0.0774 |
| 576.6 | A | 0.7935 | 15.557 | -0.1590 | 0.1590 |
| 583.0 | A | 0.1362 | 7.239 | -0.0032 | 0.0216 |
| 587.6 | A | 0.5145 | 15.598 | 0.0478 | 0.0494 |
| 597.4 | A | 1.1517 | 6.904 | 0.0040 | 0.0747 |
| 609.5 | A | 0.3653 | 5.936 | -0.0005 | 0.0186 |
| 615.3 | A | 0.7702 | 4.086 | -0.0612 | 0.0612 |
| 621.2 | A | 1.3492 | 4.929 | 0.0985 | 0.0985 |
| 632.9 | A | 0.6917 | 1.823 | -0.0033 | 0.0279 |
| 637.4 | A | 1.3445 | 5.660 | -0.0421 | 0.0733 |
| 642.9 | A | 0.7413 | 8.054 | -0.0343 | 0.0482 |
| 643.7 | A | 0.7648 | 7.842 | 0.0467 | 0.0745 |
| 652.5 | A | 0.1641 | 4.062 | -0.0156 | 0.0156 |
| 655.1 | A | 1.4820 | 4.264 | 0.0222 | 0.0402 |
| 659.1 | A | 1.0804 | 4.168 | -0.0625 | 0.0625 |
| 672.5 | A | 0.4860 | 6.996 | 0.0473 | 0.0473 |
| 721.3 | A | 0.9847 | 8.311 | 0.0211 | 0.0874 |
| 726.9 | A | 0.8503 | 15.944 | -0.0231 | 0.1199 |
| 733.6 | A | 0.3661 | 6.399 | -0.0019 | 0.0234 |
| 743.0 | A | 0.6283 | 10.356 | 0.0093 | 0.0472 |
| 849.4 | A | 0.7552 | 30.323 | 0.0134 | 0.0692 |
| 859.1 | A | 0.4457 | 47.107 | -0.0083 | 0.0639 |
| 879.3 | A | 0.3675 | 63.111 | -0.0153 | 0.0632 |
| 885.0 | A | 0.3058 | 67.317 | 0.0101 | 0.0580 |
| 1035.5 | A | 1.4633 | 0.885 | -0.0053 | 0.0085 |
| 1048.4 | A | 0.4309 | 17.879 | 0.0161 | 0.0255 |
| 1050.0 | A | 0.3074 | 4.187 | 0.0008 | 0.0032 |
| 1061.9 | A | 0.4505 | 21.325 | -0.0094 | 0.0200 |
| 1116.3 | A | 0.8646 | 8.537 | 0.0132 | 0.0150 |
| 1130.0 | A | 0.4413 | 41.960 | -0.0260 | 0.0319 |
| 1133.8 | A | 1.4243 | 1.761 | -0.0008 | 0.0043 |
| 1139.2 | A | 0.5580 | 23.584 | 0.0120 | 0.0218 |
| 1203.9 | A | 2.4479 | 4.387 | 0.0031 | 0.0181 |
| 1223.8 | A | 0.2487 | 23.093 | -0.0008 | 0.0097 |
| 1233.5 | A | 0.2462 | 20.018 | 0.0090 | 0.0153 |
| 1243.9 | A | 0.6839 | 12.421 | -0.0193 | 0.0255 |
| 1302.9 | A | 1.4851 | 1.660 | 0.0038 | 0.0045 |
| 1306.6 | A | 0.0338 | 39.505 | -0.0002 | 0.0016 |
| 1326.8 | A | 1.5122 | 7.498 | -0.0065 | 0.0143 |
| 1329.3 | A | 0.3594 | 32.833 | 0.0067 | 0.0159 |
| 1484.2 | A | 1.1658 | 9.023 | -0.0095 | 0.0211 |
| 1505.8 | A | 0.9735 | 10.226 | 0.0164 | 0.0394 |
| 1517.8 | A | 0.7300 | 8.369 | 0.0046 | 0.0092 |
| 1549.6 | A | 0.7647 | 7.196 | -0.0133 | 0.0311 |
| 1572.8 | A | 1.6943 | 0.468 | 0.0005 | 0.0034 |
| 1600.2 | A | 0.0465 | 10.626 | 0.0000 | 0.0009 |
| 1604.1 | A | 0.2745 | 1.014 | 0.0000 | 0.0020 |
| 1604.6 | A | 2.0776 | 1.503 | -0.0005 | 0.0299 |
| 1611.4 | A | 0.1603 | 14.091 | -0.0001 | 0.0182 |
| 1629.5 | A | 0.1323 | 10.243 | 0.0000 | 0.0087 |
| 1656.6 | A | 1.3743 | 1.123 | 0.0000 | 0.0053 |
| 1661.1 | A | 0.0870 | 15.189 | 0.0001 | 0.0050 |
| 1755.4 | A | 0.9128 | 7.395 | 0.0002 | 0.0627 |
| 1760.3 | A | 0.3510 | 15.139 | -0.0002 | 0.0492 |
| 1762.9 | A | 0.9769 | 5.146 | 0.0000 | 0.0467 |
| 1768.8 | A | 0.6466 | 10.571 | -0.0002 | 0.0614 |
| 4261.2 | A | 0.1604 | 26.036 | -0.0028 | 0.0028 |
| 4267.2 | A | 0.1006 | 28.208 | 0.0014 | 0.0016 |
| 4271.1 | A | 0.1505 | 26.180 | -0.0026 | 0.0026 |
| 4277.1 | A | 0.1416 | 29.120 | 0.0020 | 0.0031 |
| 4296.5 | A | 0.0750 | 20.851 | -0.0001 | 0.0014 |
| 4299.2 | A | 0.0615 | 19.844 | 0.0000 | 0.0011 |

Together with the electrons' part, the tensor at zero strain is:

```
-0.002   0.094   0.163
-0.045   0.233   0.112
-0.114  -0.246  -0.203
 0.031   0.119  -0.001
 0.027   0.078   0.063
-0.007   0.072   0.025
```

So r₃₂ is 0.003 from the electrons plus -0.249 from the ions, or -0.246 pm/V. The bound on d gives an error of 1.041, an error of 212 Å² in each atom's Raman slopes 153.225, the tests of the frequencies 0.001 and the error of ε∞ 0.129, which is 153.229 in quadrature. A slow field also strains the crystal, which adds a part that isn't included. The light's frequency is taken as zero.

The error bars are numerical, and rounded up. They leave out the functional's own error, which is usually the larger, and all effects of temperature.

The permittivity used here is in doubt, as it hadn't settled on its k-mesh.
